# A pull to the peak of the stress for F1-1: La2GaCu10Si5Sb6

Its self-consistent runs, the preliminary ones and those for corrections included. Energies and band edges depend on the cutoff and k-points, and different programs and functionals share no zero
| Program | Functional | Cutoff (eV) | Cell | Å³/atom | k-points | Energy (eV) | Pressure (GPa) | Largest force (eV/Å) |
| --- | --- | --- | --- | --- | --- | --- | --- | --- |
| Our DFT code | r2scan+rvv10 | 500 | La2Cu10Ga1Si5Sb6 | 18.125 | 33 | −124796.85228 | −0.003 | 0.0042 |
| Our DFT code | r2scan+rvv10 | 500 | La2Cu10Ga1Si5Sb6 | 18.125 | 67 | −124796.86038 | −0.000 | 0.0315 |
| Our DFT code | r2scan+rvv10 | 500 | La2Cu10Ga1Si5Sb6 | 18.203 | 60 | −124796.83734 | −0.443 | 0.0015 |
| Our DFT code | r2scan+rvv10 | 500 | La2Cu10Ga1Si5Sb6 | 18.386 | 60 | −124796.81507 | −1.303 | 0.0014 |
| Our DFT code | r2scan+rvv10 | 500 | La2Cu10Ga1Si5Sb6 | 18.386 | 60 | −124796.81740 | −1.310 | 0.0007 |
| Our DFT code | r2scan+rvv10 | 500 | La2Cu10Ga1Si5Sb6 | 18.203 | 60 | −124796.82678 | −0.430 | 0.0014 |
| Our DFT code | r2scan+rvv10 | 500 | La2Cu10Ga1Si5Sb6 | 18.190 | 60 | −124796.83770 | −0.378 | 0.0010 |
| Our DFT code | r2scan+rvv10 | 500 | La2Cu10Ga1Si5Sb6 | 18.375 | 60 | −124796.62699 | −1.329 | 0.0015 |
| Our DFT code | r2scan+rvv10 | 500 | La2Cu10Ga1Si5Sb6 | 18.379 | 60 | −124796.62875 | −1.345 | 0.0018 |
| Our DFT code | r2scan+rvv10 | 500 | La2Cu10Ga1Si5Sb6 | 18.603 | 60 | −124796.05966 | −2.172 | 0.0069 |
| Our DFT code | r2scan+rvv10 | 500 | La2Cu10Ga1Si5Sb6 | 18.628 | 60 | −124796.06047 | −2.284 | 0.0054 |
| Our DFT code | r2scan+rvv10 | 500 | La2Cu10Ga1Si5Sb6 | 18.847 | 60 | −124795.21009 | −2.751 | 0.0078 |
| Our DFT code | r2scan+rvv10 | 500 | La2Cu10Ga1Si5Sb6 | 18.953 | 60 | −124795.21596 | −3.224 | 0.0020 |
| Our DFT code | r2scan+rvv10 | 500 | La2Cu10Ga1Si5Sb6 | 18.939 | 60 | −124795.21607 | −3.159 | 0.0099 |
| Our DFT code | r2scan+rvv10 | 500 | La2Cu10Ga1Si5Sb6 | 19.227 | 60 | −124794.19240 | −3.593 | 0.0050 |
| Our DFT code | r2scan+rvv10 | 500 | La2Cu10Ga1Si5Sb6 | 19.220 | 60 | −124794.19328 | −3.568 | 0.0069 |
| Our DFT code | r2scan+rvv10 | 500 | La2Cu10Ga1Si5Sb6 | 19.477 | 60 | −124793.08982 | −3.682 | 0.0066 |
| Our DFT code | r2scan+rvv10 | 500 | La2Cu10Ga1Si5Sb6 | 19.524 | 60 | −124793.09111 | −3.878 | 0.0058 |
| Our DFT code | r2scan+rvv10 | 500 | La2Cu10Ga1Si5Sb6 | 19.808 | 60 | −124791.96899 | −4.203 | 0.0073 |
| Our DFT code | r2scan+rvv10 | 500 | La2Cu10Ga1Si5Sb6 | 19.672 | 60 | −124792.27689 | −3.610 | 0.0013 |
| Our DFT code | r2scan+rvv10 | 500 | La2Cu10Ga1Si5Sb6 | 18.912 | 60 | −124792.19490 | −0.287 | 0.0078 |
| Our DFT code | r2scan+rvv10 | 500 | La2Cu10Ga1Si5Sb6 | 19.335 | 60 | −124792.34649 | −2.344 | 0.0105 |
| Our DFT code | r2scan+rvv10 | 500 | La2Cu10Ga1Si5Sb6 | 19.320 | 60 | −124792.35005 | −2.269 | 0.0119 |
| Our DFT code | r2scan+rvv10 | 500 | La2Cu10Ga1Si5Sb6 | 19.320 | 60 | −124792.35077 | −2.266 | 0.0075 |
| Our DFT code | r2scan+rvv10 | 500 | La2Cu10Ga1Si5Sb6 | 19.375 | 60 | −124793.65284 | −3.751 | 0.0054 |
| Our DFT code | r2scan+rvv10 | 500 | La2Cu10Ga1Si5Sb6 | 19.669 | 60 | −124792.52226 | −3.973 | 0.0068 |
| Our DFT code | r2scan+rvv10 | 500 | La2Cu10Ga1Si5Sb6 | 19.597 | 60 | −124792.80661 | −3.925 | 0.0030 |
| Our DFT code | r2scan+rvv10 | 500 | La2Cu10Ga1Si5Sb6 | 19.739 | 60 | −124792.23993 | −4.053 | 0.0032 |
| Our DFT code | r2scan+rvv10 | 500 | La2Cu10Ga1Si5Sb6 | 19.695 | 60 | −124792.24185 | −3.948 | 0.0086 |
| Our DFT code | r2scan+rvv10 | 500 | La2Cu10Ga1Si5Sb6 | 19.564 | 60 | −124792.24430 | −3.615 | 0.0046 |
| Our DFT code | r2scan+rvv10 | 500 | La2Cu10Ga1Si5Sb6 | 19.515 | 60 | −124792.24491 | −3.507 | 0.0093 |
| Our DFT code | r2scan+rvv10 | 500 | La2Cu10Ga1Si5Sb6 | 19.311 | 60 | −124792.52343 | −2.624 | 0.0040 |
| Our DFT code | r2scan+rvv10 | 500 | La2Cu10Ga1Si5Sb6 | 18.844 | 60 | −124792.44215 | −0.881 | 0.0030 |
| Our DFT code | r2scan+rvv10 | 500 | La2Cu10Ga1Si5Sb6 | 19.244 | 60 | −124792.55501 | −2.465 | 0.0037 |
| Our DFT code | r2scan+rvv10 | 500 | La2Cu10Ga1Si5Sb6 | 19.247 | 60 | −124792.56304 | −2.530 | 0.0033 |
| Our DFT code | r2scan+rvv10 | 500 | La2Cu10Ga1Si5Sb6 | 19.201 | 60 | −124792.56707 | −2.454 | 0.0051 |
| Our DFT code | r2scan+rvv10 | 500 | La2Cu10Ga1Si5Sb6 | 19.192 | 60 | −124792.56724 | −2.415 | 0.0094 |
